# Phonons of TbH3 in DFT: Tb2H5Cl

Calculated with VASP (r²SCAN+rVV10) and phonopy.

## The displacements

| Run | Atom | Displacement (Å) | Energy above the undisplaced cell (meV) | Restoring force over displacement (eV/Å²) | Electronic steps |
| --- | --- | --- | --- | --- | --- |
| 1 | H 1 | −0.0069 0.0120 −0.0144 | 1.01 | 3.911 | 9 |
| 2 | H 1 | −0.0138 0.0000 0.0144 | 0.45 | 3.509 | 9 |
| 3 | H 10 | −0.0138 0.0000 0.0144 | 1.06 | 4.083 | 9 |
| 4 | H 13 | −0.0138 0.0000 0.0144 | 0.64 | 3.739 | 9 |
| 5 | H 19 | −0.0138 0.0000 0.0144 | 1.11 | 4.345 | 9 |
| 6 | H 19 | −0.0069 −0.0120 −0.0144 | 0.33 | 2.917 | 9 |
| 7 | H 28 | −0.0138 0.0000 0.0144 | 0.43 | 3.235 | 9 |
| 8 | H 28 | −0.0069 −0.0120 −0.0144 | 1.18 | 4.829 | 9 |
| 9 | H 37 | −0.0138 0.0000 0.0144 | 1.00 | 3.993 | 9 |
| 10 | H 40 | −0.0138 0.0000 0.0144 | 0.59 | 3.657 | 9 |
| 11 | H 46 | −0.0069 0.0120 −0.0144 | 0.51 | 3.767 | 9 |
| 12 | H 46 | −0.0138 0.0000 0.0144 | 1.02 | 4.188 | 9 |
| 13 | Tb 55 | −0.0069 0.0120 −0.0144 | 2.31 | 11.776 | 9 |
| 14 | Tb 55 | −0.0138 0.0000 0.0144 | 2.35 | 11.273 | 9 |
| 15 | Tb 64 | −0.0069 0.0120 −0.0144 | 2.29 | 11.371 | 9 |
| 16 | Tb 64 | −0.0138 0.0000 0.0144 | 2.47 | 12.102 | 9 |
| 17 | H 1 | 0.0069 −0.0120 0.0144 | 0.58 | 3.901 | 9 |
| 18 | H 1 | 0.0138 0.0000 −0.0144 | 0.99 | 3.498 | 9 |
| 19 | H 10 | 0.0138 0.0000 −0.0144 | 0.57 | 3.910 | 9 |
| 20 | H 13 | 0.0138 0.0000 −0.0144 | 0.90 | 3.717 | 9 |
| 21 | H 19 | 0.0138 0.0000 −0.0144 | 0.69 | 4.442 | 9 |
| 22 | H 19 | 0.0069 0.0120 0.0144 | 0.85 | 2.930 | 9 |
| 23 | H 28 | 0.0138 0.0000 −0.0144 | 0.89 | 3.208 | 9 |
| 24 | H 28 | 0.0069 0.0120 0.0144 | 0.77 | 4.916 | 9 |
| 25 | H 37 | 0.0138 0.0000 −0.0144 | 0.62 | 3.996 | 9 |
| 26 | H 40 | 0.0138 0.0000 −0.0144 | 0.95 | 3.799 | 9 |
| 27 | H 46 | 0.0069 −0.0120 0.0144 | 1.03 | 3.745 | 9 |
| 28 | H 46 | 0.0138 0.0000 −0.0144 | 0.68 | 4.162 | 9 |
| 29 | Tb 55 | 0.0069 −0.0120 0.0144 | 2.44 | 11.859 | 9 |
| 30 | Tb 55 | 0.0138 0.0000 −0.0144 | 2.22 | 11.472 | 9 |
| 31 | Tb 64 | 0.0069 −0.0120 0.0144 | 2.30 | 11.462 | 9 |
| 32 | Tb 64 | 0.0138 0.0000 −0.0144 | 2.40 | 12.174 | 9 |

## The run that the report quotes

```
DAV:   3    -0.795417434710E+03    0.19616E-01   -0.10292E-01  2480   0.638E-01    0.500E-01
DAV:   4    -0.795416192643E+03    0.12421E-02   -0.73795E-03  2336   0.202E-01    0.438E-01
DAV:   5    -0.795415958692E+03    0.23395E-03   -0.36122E-03  2608   0.112E-01    0.116E-01
DAV:   6    -0.795415781874E+03    0.17682E-03   -0.61104E-04  2384   0.564E-02    0.302E-02
DAV:   7    -0.795415776884E+03    0.49897E-05   -0.11417E-04  2664   0.194E-02    0.162E-02
DAV:   8    -0.795415773388E+03    0.34968E-05   -0.88764E-06  2160   0.654E-03    0.636E-03
DAV:   9    -0.795415771298E+03    0.20893E-05   -0.87132E-07  1312   0.214E-03
   1 F= -.79541577E+03 E0= -.79541415E+03  d E =-.324960E-02
```

```
  FREE ENERGIE OF THE ION-ELECTRON SYSTEM (eV)
  ---------------------------------------------------
  free  energy   TOTEN  =      -795.41577130 eV

  energy  without entropy=     -795.41252170  energy(sigma->0) =     -795.41414650
 POSITION                                       TOTAL-FORCE (eV/Angst)
 -----------------------------------------------------------------------------------
    -10.41917      0.00000     -2.72738         0.000881      0.000000     -0.000131
     -4.07787      0.00000     -2.72738        -0.003683      0.000000      0.016579
     -4.07787      0.00000      3.89577        -0.003222     -0.000000      0.017996
     -4.30237     -3.53154     -2.72738        -0.000910     -0.002911      0.017864
     -7.47303      1.96020     -2.72738         0.000719     -0.002983      0.014978
     -7.47303      1.96020      3.89577         0.004056     -0.004414      0.016547
     -7.47303     -1.96020      3.89577         0.004056      0.004414      0.016547
     -4.30237      3.53154     -2.72738        -0.000910      0.002911      0.017864
     -7.47303     -1.96020     -2.72738         0.000719      0.002983      0.014978
     -6.34131     -0.00000     -8.73454        -0.005236      0.000000     -0.012380
     -6.34131     -0.00000     -2.11139         0.000490      0.000000     -0.017304
     -6.34131     -0.00000      4.51175         0.001949     -0.000000     -0.015728
     -9.51196      1.83058     -1.36173         0.001856      0.001401      0.006572
     -3.17065      1.83058     -1.36173        -0.001464     -0.000872      0.006761
     -6.34130     -3.66116     -1.36173        -0.000956     -0.002453      0.009555
     -3.17066     -1.83058     -1.36173        -0.001464      0.000872      0.006761
     -6.34131      3.66116     -1.36173        -0.000956      0.002453      0.009555
     -9.51197     -1.83058     -1.36173         0.001856     -0.001401      0.006572
     -4.12390      3.84067     -7.24073        -0.000765     -0.003458     -0.016141
     -7.29455     -1.65106     -7.24073        -0.004742     -0.000393     -0.013030
     -7.29455     -1.65106     -0.61758        -0.000695     -0.002890     -0.015992
     -4.43483      0.00000     -7.24073         0.003740      0.000000     -0.013192
     -4.43483      0.00000     -0.61758         0.002565      0.000000     -0.015155
    -10.77613     -0.00000     -7.24073         0.007585      0.000000     -0.033899
     -7.29455      1.65106     -7.24073        -0.004742      0.000393     -0.013030
     -7.29455      1.65106     -0.61758        -0.000695      0.002890     -0.015992
     -4.12390     -3.84067     -7.24073        -0.000765      0.003458     -0.016141
     -8.38024     -3.53154      0.58419         0.004934      0.002724      0.005996
     -5.20959      1.96020     -6.03895        -0.003131     -0.001395      0.016806
     -5.20959      1.96020      0.58419        -0.000163     -0.000273      0.015773
     -5.20959     -1.96020     -6.03895        -0.003131      0.001395      0.016806
     -5.20959     -1.96020      0.58419        -0.000163      0.000273      0.015773
     -8.38024      3.53154      0.58419         0.004934     -0.002724      0.005996
     -8.60475     -0.00000     -6.03895         0.028133      0.000000     -0.006635
     -8.60475     -0.00000      0.58419         0.003130      0.000000      0.015320
     -2.26344      0.00000      0.58419        -0.000467     -0.000000      0.015150
     -6.34131     -0.00000    -12.04611         0.028920      0.000000     -0.016407
     -6.34131      0.00000     -5.42296        -0.002645      0.000000     -0.013722
     -6.34131      0.00000      1.20018         0.001099      0.000000     -0.013010
     -9.51196      1.83058     -4.67330         0.013998      0.006745      0.002756
     -3.17065      1.83058     -4.67330        -0.000012     -0.001471      0.007885
     -6.34130     -3.66116     -4.67330        -0.002789      0.002097      0.010003
     -3.17066     -1.83058     -4.67330        -0.000012      0.001471      0.007885
     -6.34131      3.66116     -4.67330        -0.002789     -0.002097      0.010003
     -9.51197     -1.83058     -4.67330         0.013998     -0.006745      0.002756
     -8.24779      0.00000     -3.92915        -0.011319     -0.000000     -0.025323
     -1.90648     -0.00000     -3.92915        -0.005656      0.000000     -0.015789
     -8.24779     -0.00000    -10.55230        -0.008445      0.000000     -0.012162
     -5.38807      1.65106    -10.55230         0.017206     -0.002063     -0.030780
     -5.38807      1.65106     -3.92915         0.000968      0.003801     -0.014652
     -8.55872     -3.84067     -3.92915         0.003692      0.005665     -0.015532
     -5.38807     -1.65106     -3.92915         0.000968     -0.003801     -0.014652
     -8.55872      3.84067     -3.92915         0.003692     -0.005665     -0.015532
     -5.38807     -1.65106    -10.55230         0.017206      0.002063     -0.030780
     -8.43065     -0.00000     -1.67516        -0.016752      0.000000      0.000683
     -2.08935      0.00000     -1.67516        -0.004979      0.000000     -0.001409
     -8.43065      0.00000     -8.29830         0.014068     -0.000000     -0.025745
     -8.46729      3.68231     -1.67516        -0.005981     -0.013801     -0.005491
     -5.29663     -1.80943     -8.29830         0.010099      0.007015     -0.018887
     -5.29663     -1.80943     -1.67516         0.005103     -0.002743     -0.004198
     -5.29663      1.80943     -8.29830         0.010099     -0.007015     -0.018887
     -5.29663      1.80943     -1.67516         0.005103      0.002743     -0.004198
     -8.46729     -3.68231     -1.67516        -0.005981      0.013801     -0.005491
    -10.57944     -0.00000     -5.00118        -0.179156      0.000000      0.159308
     -4.25196     -0.00000     -4.98673         0.010217     -0.000000     -0.000068
     -4.25196     -0.00000      1.63641         0.010017      0.000000     -0.000199
     -7.38598     -1.80943      1.63641        -0.012714     -0.010652      0.004094
     -4.21533      3.68231     -4.98673         0.017812      0.006450      0.003253
     -7.38598     -1.80943     -4.98673         0.018263     -0.026597      0.002473
     -4.21533     -3.68231     -4.98673         0.017812     -0.006450      0.003253
     -7.38598      1.80943     -4.98673         0.018263      0.026597      0.002473
     -7.38598      1.80943      1.63641        -0.012714      0.010652      0.004094
 -----------------------------------------------------------------------------------
    total drift:                               -0.001685     -0.000000     -0.013158
```

## Frequencies at the wave vectors that the supercell holds, in THz

(−0.333, −0.333, −0.333): 2.66 2.66 2.83 2.83 2.83 2.88 2.96 2.96 3.01 3.55 3.55 3.55 4.58 4.58 4.69 4.79 4.79 4.84 14.01 14.01 14.66 14.66 15.60 17.81 19.80 19.80 19.88 20.85 20.85 21.13 23.22 23.57 23.57 23.97 23.97 24.48 27.58 27.58 28.18 28.33 28.33 29.26 29.88 30.18 30.30 30.30 30.80 30.80 33.26 33.75 33.75 34.39 34.39 34.92 36.10 36.44 36.44 37.12 37.12 37.39 39.03 39.10 39.15 39.15 39.22 39.22 41.34 41.34 41.40 41.65 41.65 41.71

Further known sources of error: the electrons' incomplete convergence.
